# The insertion of one atom for Li: Li20Zr2Ti

Its self-consistent runs, the preliminary ones and those for corrections included. Energies and band edges depend on the cutoff and k-points, and different programs and functionals share no zero
| Program | Functional | Cutoff (eV) | Cell | Å³/atom | k-points | Energy (eV) | Pressure (GPa) | Largest force (eV/Å) |
| --- | --- | --- | --- | --- | --- | --- | --- | --- |
| VASP | r2scan+rvv10 | 600 | Li12Zr1 | 20.271 | 16 | −70.89371 | −0.317 | 0.0475 |
| VASP | r2scan+rvv10 (spin) | 600 | Li12Zr1 | 20.271 | 16 | −71.12644 | 0.063 | 0.0357 |
| VASP | r2scan+rvv10 (spin) | 600 | Li12Zr1 | 20.554 | 16 | −71.13626 | −0.006 | 0.0102 |
| VASP | r2scan+rvv10 | 600 | Li12Zr1 | 20.321 | 25 | −70.67902 | −0.345 | 0.1094 |
| VASP | r2scan+rvv10 (spin) | 600 | Li12Zr1 | 20.321 | 25 | −70.91700 | −0.000 | 0.0907 |
| VASP | r2scan+rvv10 (spin) | 600 | Li12Zr1 | 20.613 | 25 | −71.00124 | −0.004 | 0.0112 |
| VASP | r2scan+rvv10 (spin) | 600 | Li12Zr1 | 20.558 | 16 | −71.13910 | 0.004 | 0.0043 |
| VASP | r2scan+rvv10 (spin) | 600 | Li12Zr1 | 20.558 | 42 | −71.15917 | −0.127 | 0.0201 |
| VASP | r2scan+rvv10 | 600 | Li12 | 20.757 | 8 | −48.80548 | 0.021 | 0.0048 |
| VASP | r2scan+rvv10 | 600 | Li12 | 20.757 | 20 | −48.78702 | −0.074 | 0.0038 |
| VASP | r2scan+rvv10 (spin) | 600 | Li12 | 21.224 | 25 | −48.78640 | −0.027 | 0.0571 |
| VASP | r2scan+rvv10 (spin) | 600 | Li12 | 20.972 | 25 | −48.79529 | −0.014 | 0.0134 |
| VASP | r2scan+rvv10 (spin) | 600 | Li12 | 20.936 | 25 | −48.79421 | 0.007 | 0.0170 |
| VASP | r2scan+rvv10 | 600 | Li12 | 20.972 | 68 | −48.71963 | −0.177 | 0.0167 |
